# Inelastic neutron scattering: K5Mn5Se3Br9, polymorph S57

The nominal charges in K5Mn5Se3Br9 are K +1, Mn +2, Se -2 and Br -1.

Inelastic neutron scattering of polymorph S57: peaks of a powder's coherent one-phonon spectrum at 20 K, from the learned potential's phonons, averaged over Q from 2 to 10 1/Å
A peak is a bin, 0.40 meV wide, that stands over three combined standard errors above the dip between it and any higher one. The search starts after the first bin that lies wholly above 0.1 THz, and at most the ten highest are listed.
| Energy (meV) | THz | S (fm² per meV and atom) | Standard error of S over ten batches of directions |
| --- | --- | --- | --- |
| 5.9 | 1.42 | 0.4247 | ±0.0045 |
| 13.6 | 3.28 | 0.0890 | ±0.0020 |
| 15.2 | 3.67 | 0.0993 | ±0.0009 |
| 16.4 | 3.96 | 0.0913 | ±0.0014 |
| 17.2 | 4.16 | 0.0921 | ±0.0020 |
| 18.4 | 4.45 | 0.0714 | ±0.0015 |
| 19.6 | 4.74 | 0.0808 | ±0.0033 |
| 20.4 | 4.94 | 0.0555 | ±0.0020 |
| 26.1 | 6.31 | 0.0449 | ±0.0012 |
| 26.9 | 6.51 | 0.0482 | ±0.0012 |

Limits and warnings
The bars cover the sampling alone. Incoherent scattering, absorption, scattering by several phonons and the modes' widths are left out, as is which Q and E an instrument can reach.
For these phonons DFT's structure of S57 was relaxed afresh in the learned potential, which changed it by 0.7% in volume and up to 1.20 Å in an atom's place. The phonons are those of the result, which can differ from the search's structure too.
In S57 52% of the rms force at 600 K isn't harmonic, so its values at that temperature and above are rough.
For K in S57 41% of the rms force isn't harmonic at 300 K, so that element's motion is rough from there.
No separate long-range electric term is added to the phonons, so the splitting of longitudinal from transverse optical modes is missing at Γ and rough near it.
The potential has no spins, and magnetic scattering is left out.

Wall time and hardware
The phonons, the pair distributions and the neutron spectra together, in the learned potential, for S57 (22 atoms in the cell): 16 s on one H100 and 20 CPU cores, both shared with up to five other calculations.


Relaxed in the learned potential, S57 has the same structure as S21, with no atom over 0.01 Å from its counterpart. So these
  values are that one structure's, and can't tell those polymorphs apart.